# Searches of neighbouring compositions: K7Na7Tl7Ag7Hg8O18

DFT here is VASP in r²SCAN+rVV10. “The potential” is a learned interatomic potential.

K3Na3Tl3Ag2Hg3O7, as DFT relaxed it:
P1; a 6.749, b 8.653, c 13.266, α 77.3, β 88.7, γ 89.9
K 0.127 0.427 0.060
K 0.876 0.010 0.087
K 0.882 0.804 0.920
K 0.634 0.428 0.059
K 0.380 0.803 0.922
K 0.382 0.016 0.084
Na 0.143 0.562 0.803
Na 0.142 0.083 0.726
Na 0.867 0.256 0.271
Na 0.894 0.392 0.613
Na 0.639 0.561 0.803
Na 0.643 0.085 0.725
Tl 0.895 0.262 0.856
Tl 0.894 0.817 0.631
Tl 0.149 0.168 0.481
Tl 0.390 0.268 0.853
Tl 0.396 0.827 0.642
Tl 0.648 0.169 0.480
Ag 0.875 0.712 0.436
Ag 0.140 0.491 0.372
Ag 0.375 0.288 0.274
Ag 0.589 0.503 0.381
Hg 0.152 0.947 0.315
Hg 0.870 0.644 0.225
Hg 0.319 0.721 0.465
Hg 0.627 0.936 0.323
Hg 0.398 0.424 0.592
Hg 0.376 0.623 0.202
O 0.117 0.151 0.198
O 0.120 0.738 0.108
O 0.133 0.821 0.751
O 0.887 0.473 0.911
O 0.149 0.352 0.724
O 0.644 0.097 0.907
O 0.896 0.107 0.603
O 0.610 0.155 0.202
O 0.636 0.737 0.105
O 0.639 0.821 0.751
O 0.386 0.475 0.915
O 0.622 0.355 0.720
O 0.142 0.094 0.910
O 0.395 0.105 0.602
K has 4 to 7 O at 2.53–3.07 Å; Na has 2 to 5 O at 2.19–2.50 Å; Tl has 2 to 5 O at 2.10–2.45 Å; Ag has 0 or 2 O at 2.27–2.46 Å; Hg has 0 to 3 O at 2.10–2.73 Å. Such a cell may have separated into a metal and a compound, so its energy needn't be one phase's.

The relaxation of K3Na3Tl3Ag2Hg3O7 on the coarser k-mesh, printed by the script:
step   energy/eV  volume/Å³  force/(eV/Å)  pressure/GPa  cycles
   1  -869.07371    751.659        0.3011          0.96      11
   2  -869.06855     766.79        0.2921         0.013      13
   3  -869.17111    756.298        0.1235         0.165      16
   4  -869.18507    758.595        0.1236        -0.098      14
   5  -869.19156     757.89         0.073        -0.051      14
   6  -869.19662    756.398        0.0571           0.1      16
   7  -869.19912    756.244        0.0464         0.112      15
   8  -869.20002    757.087        0.0421         0.031      14
   9  -869.20119    757.013        0.0171         0.078      13
  10  -869.20173    757.013        0.1398         0.027      10
  11  -869.16444    741.971        0.1366         1.031      14
  12  -869.21836    756.117        0.0658        -0.011      13
  13  -869.22184    755.584        0.0205         0.047      15

VASP's OSZICAR for K3Na3Tl3Ag2Hg3O7, on the final 4×3×2 k-mesh:
       N       E                     dE             d eps       ncg     rms          rms(c)
DAV:   1    -0.869667837305E+03   -0.86967E+03   -0.93353E+00 11120   0.200E+01    0.604E+00
DAV:   2    -0.869254136876E+03    0.41370E+00   -0.15891E+00 11992   0.105E+01    0.282E+00
DAV:   3    -0.869230302587E+03    0.23834E-01   -0.31673E-01 13632   0.326E+00    0.142E+00
DAV:   4    -0.869225293813E+03    0.50088E-02   -0.72793E-02 12920   0.121E+00    0.619E-01
DAV:   5    -0.869223138380E+03    0.21554E-02   -0.85582E-03 13240   0.571E-01    0.289E-01
DAV:   6    -0.869222768688E+03    0.36969E-03   -0.28791E-03 12848   0.254E-01    0.175E-01
DAV:   7    -0.869222636949E+03    0.13174E-03   -0.77109E-04 12408   0.142E-01    0.100E-01
DAV:   8    -0.869222512195E+03    0.12475E-03   -0.22976E-04 11072   0.749E-02    0.264E-02
DAV:   9    -0.869222502670E+03    0.95248E-05   -0.45738E-05  7584   0.406E-02
   1 F= -.86922250E+03 E0= -.86922250E+03  d E =-.289155E-22

K2Na2Tl2Ag2Hg2O5, as DFT relaxed it:
P1; a 5.966, b 6.120, c 8.247, α 109.0, β 108.1, γ 96.6
K 0.864 0.173 0.974
K 0.662 0.782 0.152
Na 0.440 0.235 0.171
Na 0.052 0.238 0.398
Tl 0.243 0.704 0.335
Tl 0.306 0.227 0.766
Ag 0.466 0.658 0.696
Ag 0.663 0.280 0.613
Hg 0.050 0.697 0.894
Hg 0.830 0.679 0.546
O 0.140 0.954 0.191
O 0.401 0.956 0.893
O 0.847 0.473 0.276
O 0.247 0.464 0.026
O 0.909 0.056 0.558
K has 4 or 5 O at 2.56–2.98 Å; Na has 3 or 4 O at 2.24–2.42 Å; Tl has 3 O at 2.25–2.50 Å; Ag has 1 O at 2.17–2.18 Å; Hg has 2 or 3 O at 2.21–2.48 Å; Ag–Ag contacts of 2.70 Å.

The relaxation of K2Na2Tl2Ag2Hg2O5 on the coarser k-mesh, printed by the script:
step   energy/eV  volume/Å³  force/(eV/Å)  pressure/GPa  cycles
   1  -304.50003    262.361        0.2217         0.805       8
   2  -304.48543    267.628        0.2098        -0.114      12
   3  -304.52588    261.336        0.0508         0.274      13
   4  -304.52817    263.119        0.0287         0.012      13
   5  -304.52923    262.667        0.0198         0.071      13
   6  -304.52528    261.643        0.0514         0.158      13
   7  -304.52923    262.563        0.0114         0.062      13

VASP's OSZICAR for K2Na2Tl2Ag2Hg2O5, on the final 4×4×3 k-mesh:
       N       E                     dE             d eps       ncg     rms          rms(c)
DAV:   1    -0.304659380978E+03   -0.30466E+03   -0.31213E+00  7696   0.155E+01    0.315E+00
DAV:   2    -0.304529334393E+03    0.13005E+00   -0.46943E-01  8744   0.811E+00    0.137E+00
DAV:   3    -0.304530932532E+03   -0.15981E-02   -0.93671E-02  9248   0.268E+00    0.865E-01
DAV:   4    -0.304530085920E+03    0.84661E-03   -0.15643E-02  9384   0.101E+00    0.297E-01
DAV:   5    -0.304529720661E+03    0.36526E-03   -0.23468E-03  9808   0.424E-01    0.115E-01
DAV:   6    -0.304529721067E+03   -0.40565E-06   -0.40398E-04  9048   0.157E-01    0.717E-02
DAV:   7    -0.304529695575E+03    0.25492E-04   -0.69575E-05  8400   0.659E-02    0.378E-02
DAV:   8    -0.304529688673E+03    0.69023E-05   -0.18097E-05  5472   0.466E-02    0.100E-02
DAV:   9    -0.304529692718E+03   -0.40451E-05   -0.37346E-06  3688   0.235E-02
   1 F= -.30452969E+03 E0= -.30452969E+03  d E =-.170544E-32

K3Na3Tl3Ag3Hg4O8, as DFT relaxed it:
P1; a 7.169, b 10.876, c 11.677, α 89.3, β 81.8, γ 83.9
K 0.367 0.807 0.897
K 0.420 0.895 0.592
K 0.142 0.176 0.517
K 0.158 0.532 0.943
K 0.873 0.791 0.901
K 0.640 0.154 0.548
Na 0.172 0.697 0.694
Na 0.474 0.298 0.941
Na 0.929 0.886 0.586
Na 0.631 0.555 0.942
Na 0.684 0.696 0.690
Na 0.957 0.329 0.905
Tl 0.226 0.910 0.344
Tl 0.025 0.615 0.429
Tl 0.335 0.646 0.178
Tl 0.732 0.902 0.345
Tl 0.520 0.622 0.430
Tl 0.823 0.640 0.171
Ag 0.512 0.149 0.255
Ag 0.227 0.121 0.072
Ag 0.481 0.363 0.387
Ag 0.939 0.150 0.267
Ag 0.803 0.117 0.056
Ag 0.881 0.384 0.369
Hg 0.029 0.921 0.130
Hg 0.166 0.067 0.817
Hg 0.413 0.456 0.672
Hg 0.203 0.342 0.203
Hg 0.529 0.940 0.111
Hg 0.694 0.051 0.813
Hg 0.898 0.452 0.664
Hg 0.678 0.360 0.169
O 0.112 0.911 0.748
O 0.213 0.747 0.502
O 0.442 0.029 0.412
O 0.356 0.331 0.566
O 0.403 0.447 0.077
O 0.234 0.216 0.891
O 0.438 0.596 0.777
O 0.093 0.735 0.061
O 0.651 0.896 0.742
O 0.732 0.746 0.499
O 0.935 0.020 0.430
O 0.839 0.330 0.556
O 0.850 0.463 0.046
O 0.754 0.203 0.884
O 0.929 0.585 0.775
O 0.585 0.741 0.054
K has 4 or 5 O at 2.51–2.84 Å; Na has 3 to 5 O at 2.14–2.72 Å; Tl has 2 or 3 O at 2.31–2.54 Å; Ag has 1 O at 2.19–2.35 Å; Hg has 1 or 2 O at 1.96–2.47 Å.

The relaxation of K3Na3Tl3Ag3Hg4O8 on the coarser k-mesh, printed by the script:
step    energy/eV  volume/Å³  force/(eV/Å)  pressure/GPa  cycles
   1  -1017.69807    897.086        0.2255         0.482      10
   2  -1017.66025    879.229        0.2397         1.142      13
   3  -1017.75987    896.593        0.0471         0.041      12
   4  -1017.76376    896.244        0.0314         0.019      13

VASP's OSZICAR for K3Na3Tl3Ag3Hg4O8, on the final 4×2×2 k-mesh:
       N       E                     dE             d eps       ncg     rms          rms(c)
DAV:   1    -0.101796902381E+04   -0.10180E+04   -0.10640E+01 10376   0.169E+01    0.538E+00
DAV:   2    -0.101768403692E+04    0.28499E+00   -0.14346E+00 13016   0.766E+00    0.234E+00
DAV:   3    -0.101767652343E+04    0.75135E-02   -0.22195E-01 13544   0.279E+00    0.133E+00
DAV:   4    -0.101767230903E+04    0.42144E-02   -0.39802E-02 12840   0.103E+00    0.516E-01
DAV:   5    -0.101767153305E+04    0.77598E-03   -0.60110E-03 13632   0.420E-01    0.235E-01
DAV:   6    -0.101767138501E+04    0.14804E-03   -0.11140E-03 12768   0.173E-01    0.161E-01
DAV:   7    -0.101767127790E+04    0.10711E-03   -0.28555E-04 11224   0.684E-02    0.698E-02
DAV:   8    -0.101767123621E+04    0.41688E-04   -0.58386E-05  7592   0.535E-02    0.192E-02
DAV:   9    -0.101767123772E+04   -0.15062E-05   -0.22540E-05  5392   0.307E-02
   1 F= -.10176712E+04 E0= -.10176712E+04  d E =-.884323E-23

K2Na3Tl3Ag3Hg3O7, as DFT relaxed it:
P1; a 6.983, b 10.025, c 12.350, α 99.4, β 101.5, γ 104.7
K 0.583 0.254 0.866
K 0.749 0.665 0.678
K 0.093 0.251 0.876
K 0.264 0.658 0.674
Na 0.567 0.383 0.363
Na 0.436 0.238 0.113
Na 0.788 0.492 0.167
Na 0.068 0.381 0.366
Na 0.929 0.236 0.111
Na 0.279 0.488 0.166
Tl 0.399 0.037 0.617
Tl 0.933 0.675 0.431
Tl 0.196 0.916 0.890
Tl 0.917 0.040 0.631
Tl 0.436 0.663 0.434
Tl 0.698 0.940 0.903
Ag 0.986 0.966 0.422
Ag 0.620 0.787 0.242
Ag 0.572 0.950 0.441
Ag 0.314 0.334 0.597
Ag 0.181 0.813 0.284
Ag 0.332 0.885 0.104
Hg 0.827 0.344 0.603
Hg 0.008 0.557 0.933
Hg 0.884 0.809 0.088
Hg 0.692 0.067 0.260
Hg 0.506 0.563 0.937
Hg 0.199 0.084 0.280
O 0.899 0.469 0.500
O 0.614 0.592 0.293
O 0.765 0.209 0.704
O 0.738 0.269 0.232
O 0.445 0.412 0.022
O 0.925 0.956 0.783
O 0.069 0.676 0.824
O 0.404 0.467 0.498
O 0.115 0.592 0.301
O 0.242 0.195 0.699
O 0.235 0.271 0.226
O 0.947 0.414 0.024
O 0.414 0.954 0.777
O 0.577 0.698 0.841
K has 4 or 5 O at 2.53–2.96 Å; Na has 3 or 5 O at 2.21–2.54 Å; Tl has 3 O at 2.18–2.59 Å; Ag has 0 to 2 O at 2.02–2.20 Å; Hg has 0 to 2 O at 1.97–2.07 Å; Tl–Ag contacts of 2.72–2.74 Å. Such a cell may have separated into a metal and a compound, so its energy needn't be one phase's.

The relaxation of K2Na3Tl3Ag3Hg3O7 on the coarser k-mesh, printed by the script:
step   energy/eV  volume/Å³  force/(eV/Å)  pressure/GPa  cycles
   1  -886.92035    799.861        0.2867         0.593      10
   2  -886.88838    815.942        0.2732         -0.12      13
   3  -887.01449    799.889        0.1095         0.257      14
   4  -887.02914    801.916        0.0459         0.003      15
   5  -887.03404    801.537        0.0264        -0.013      12
   6  -886.94599    801.537        0.1103         0.005      10
   7  -886.92362    785.584        0.1237         0.764      13
   8   -886.9734    799.011        0.1152        -0.013      12
   9  -886.99629    799.011        0.1827          0.01       9
  10  -886.97302     815.07        0.1808        -0.666      13
  11   -887.0274    800.805        0.0822             0      13
  12  -887.03273    801.375        0.0434         0.014      14
  13  -887.03349    801.427        0.0335         0.044      14
  14  -886.94862    801.427        0.1134             0       9
  15  -886.91761    785.474        0.1486         0.739      13
  16  -886.97279    797.041        0.1269           0.1      12
  17  -886.96939    798.161        0.1842        -0.034      12
  18   -886.9842    796.961        0.0606         0.081      13
  19  -886.98556    799.154        0.0495        -0.036      13
  20  -886.98847    798.523        0.0297        -0.003      17

VASP's OSZICAR for K2Na3Tl3Ag3Hg3O7, on the final 4×3×2 k-mesh:
       N       E                     dE             d eps       ncg     rms          rms(c)
DAV:   1    -0.887450966349E+03   -0.88745E+03   -0.86227E+00 11115   0.158E+01    0.544E+00
DAV:   2    -0.886989615776E+03    0.46135E+00   -0.14697E+00 13305   0.936E+00    0.222E+00
DAV:   3    -0.886995470649E+03   -0.58549E-02   -0.29288E-01 12675   0.330E+00    0.150E+00
DAV:   4    -0.886990564768E+03    0.49059E-02   -0.50981E-02 14715   0.115E+00    0.640E-01
DAV:   5    -0.886988748975E+03    0.18158E-02   -0.63673E-03 14535   0.503E-01    0.266E-01
DAV:   6    -0.886988555102E+03    0.19387E-03   -0.16419E-03 13830   0.248E-01    0.163E-01
DAV:   7    -0.886988470343E+03    0.84759E-04   -0.31307E-04 12795   0.889E-02    0.762E-02
DAV:   8    -0.886988461780E+03    0.85631E-05   -0.83040E-05  9630   0.633E-02
   1 F= -.88698846E+03 E0= -.88698846E+03  d E =-.557292E-14

The lowest states of the two searches for K2Na2Tl2Ag2Hg2O5, in the potential:
group  atoms  Å³/atom  meV/atom
P1        15    17.49       0.0
P1        15    17.83       6.5
P1        15    17.71       8.4
P1        30    17.75      10.6
P1        15    17.76      11.6
P1        15    17.62      12.2
P1        15    19.77      25.8
P1        15    19.91      26.8
P1        15    18.82      27.5
Cm        15    18.40      31.2
P1        15    20.03      32.8
P1        30    20.14      33.0

The lowest of them:
P1; a 5.983, b 6.113, c 8.171, α 108.8, β 107.4, γ 96.8
K 0.864 0.167 0.972
K 0.661 0.772 0.143
Na 0.440 0.235 0.175
Na 0.046 0.232 0.397
Tl 0.236 0.699 0.330
Tl 0.307 0.226 0.767
Ag 0.453 0.660 0.682
Ag 0.673 0.294 0.625
Hg 0.062 0.698 0.892
Hg 0.834 0.685 0.548
O 0.133 0.947 0.188
O 0.402 0.959 0.895
O 0.850 0.475 0.277
O 0.246 0.463 0.027
O 0.915 0.063 0.571
K has 4 O at 2.57–2.81 Å; Na has 3 or 4 O at 2.25–2.45 Å; Tl has 3 O at 2.22–2.45 Å; Ag has 1 O at 2.18–2.20 Å; Hg has 2 or 3 O at 2.21–2.42 Å; Ag–Ag contacts of 2.71 Å.

The lowest states of the two searches for K3Na3Tl3Ag3Hg4O8, in the potential:
group  atoms  Å³/atom  meV/atom
P1        48    18.69       0.0
P1        48    19.04       1.7
P1        48    18.57       1.8
P1        48    18.56       1.9
P1        48    18.67       1.9
P1        48    18.90       2.9
P1        24    18.55       7.8
P1        24    18.16       9.3
P1        24    19.19       9.4
P1        24    18.65      10.9
P1        48    18.45      11.2
P1        48    18.53      12.8

The lowest of them:
P1; a 7.141, b 10.889, c 11.706, α 89.9, β 82.1, γ 84.3
K 0.365 0.806 0.898
K 0.420 0.896 0.592
K 0.147 0.175 0.517
K 0.153 0.534 0.941
K 0.872 0.792 0.900
K 0.646 0.155 0.546
Na 0.173 0.696 0.689
Na 0.473 0.299 0.943
Na 0.928 0.888 0.587
Na 0.627 0.555 0.944
Na 0.684 0.695 0.687
Na 0.957 0.323 0.912
Tl 0.226 0.911 0.343
Tl 0.022 0.621 0.424
Tl 0.331 0.649 0.179
Tl 0.732 0.905 0.344
Tl 0.521 0.624 0.426
Tl 0.821 0.642 0.172
Ag 0.503 0.149 0.254
Ag 0.237 0.117 0.073
Ag 0.483 0.366 0.388
Ag 0.948 0.152 0.266
Ag 0.796 0.114 0.059
Ag 0.893 0.387 0.373
Hg 0.027 0.922 0.131
Hg 0.165 0.064 0.819
Hg 0.415 0.455 0.670
Hg 0.201 0.344 0.201
Hg 0.530 0.935 0.115
Hg 0.690 0.049 0.815
Hg 0.904 0.453 0.664
Hg 0.676 0.361 0.172
O 0.113 0.909 0.747
O 0.213 0.748 0.496
O 0.445 0.026 0.412
O 0.364 0.327 0.565
O 0.394 0.448 0.079
O 0.234 0.212 0.895
O 0.437 0.596 0.776
O 0.089 0.736 0.063
O 0.647 0.895 0.743
O 0.729 0.749 0.494
O 0.939 0.019 0.429
O 0.846 0.328 0.557
O 0.844 0.463 0.049
O 0.751 0.200 0.888
O 0.931 0.588 0.772
O 0.582 0.741 0.055
K has 4 or 5 O at 2.49–2.84 Å; Na has 3 to 5 O at 2.13–2.56 Å; Tl has 2 or 3 O at 2.28–2.52 Å; Ag has 1 O at 2.19–2.39 Å; Hg has 1 or 2 O at 1.95–2.52 Å.

The lowest states of the two searches for K2Na3Tl3Ag3Hg3O7, in the potential:
group  atoms  Å³/atom  meV/atom
P1        42    19.04       0.0
P1        21    18.08       0.7
P1        42    19.06       1.7
P1        21    18.18       2.5
P1        42    18.80       2.5
P1        63    18.94       2.5
P1        21    18.79       3.0
P1        42    18.86       3.2
P1        42    17.98       6.9
P1        42    17.89       7.1
P1        21    18.07       7.7
P1        42    17.95       8.1

The lowest of them:
P1; a 6.968, b 10.056, c 12.292, α 98.4, β 101.3, γ 104.6
K 0.583 0.252 0.865
K 0.751 0.670 0.673
K 0.095 0.249 0.877
K 0.265 0.661 0.670
Na 0.563 0.383 0.365
Na 0.439 0.242 0.117
Na 0.787 0.494 0.164
Na 0.065 0.381 0.367
Na 0.926 0.234 0.113
Na 0.275 0.486 0.163
Tl 0.401 0.037 0.618
Tl 0.927 0.672 0.424
Tl 0.193 0.910 0.888
Tl 0.920 0.043 0.632
Tl 0.429 0.660 0.428
Tl 0.696 0.936 0.901
Ag 0.988 0.958 0.426
Ag 0.619 0.789 0.244
Ag 0.576 0.943 0.448
Ag 0.316 0.336 0.597
Ag 0.188 0.815 0.284
Ag 0.340 0.899 0.105
Hg 0.828 0.345 0.604
Hg 0.006 0.555 0.930
Hg 0.887 0.818 0.092
Hg 0.692 0.067 0.269
Hg 0.510 0.564 0.935
Hg 0.191 0.083 0.283
O 0.900 0.474 0.503
O 0.611 0.589 0.292
O 0.768 0.208 0.704
O 0.737 0.266 0.237
O 0.445 0.412 0.019
O 0.929 0.956 0.784
O 0.068 0.676 0.822
O 0.406 0.474 0.500
O 0.111 0.591 0.299
O 0.243 0.191 0.697
O 0.233 0.270 0.228
O 0.943 0.411 0.021
O 0.414 0.952 0.777
O 0.579 0.698 0.838
K has 4 or 5 O at 2.53–2.94 Å; Na has 3 or 5 O at 2.21–2.54 Å; Tl has 3 O at 2.17–2.61 Å; Ag has 0 to 2 O at 2.02–2.23 Å; Hg has 0 to 2 O at 1.96–2.06 Å; Tl–Ag contacts of 2.69–2.73 Å. Such a cell may have separated into a metal and a compound, so its energy needn't be one phase's.

The lowest states of the two searches for K3Na2Tl3Ag3Hg3O7, in the potential:
group  atoms  Å³/atom  meV/atom
P1        42    18.85       0.0
P1        42    18.83       6.1
P1        42    18.90       6.5
P1        42    18.84       6.5
P1        42    18.98       7.0
P1        42    18.88       7.0
P1        42    19.84      13.3
P1        42    20.41      14.4
P1        42    20.40      16.4
P1        42    19.78      17.1
P1        42    20.02      17.3
P1        42    20.21      18.0

The lowest of them:
P1; a 7.889, b 9.236, c 11.587, α 72.5, β 79.5, γ 87.7
K 0.766 0.050 0.167
K 0.594 0.746 0.414
K 0.565 0.404 0.460
K 0.357 0.219 0.718
K 0.505 0.332 0.931
K 0.579 0.871 0.010
Na 0.003 0.814 0.399
Na 0.781 0.484 0.641
Na 0.329 0.741 0.256
Na 0.015 0.289 0.898
Tl 0.093 0.429 0.476
Tl 0.610 0.976 0.592
Tl 0.201 0.103 0.157
Tl 0.115 0.929 0.965
Tl 0.548 0.454 0.169
Tl 0.241 0.586 0.660
Ag 0.143 0.750 0.818
Ag 0.417 0.064 0.361
Ag 0.860 0.824 0.710
Ag 0.234 0.332 0.274
Ag 0.519 0.695 0.764
Ag 0.974 0.349 0.152
Hg 0.821 0.130 0.761
Hg 0.153 0.989 0.597
Hg 0.946 0.182 0.422
Hg 0.919 0.620 0.224
Hg 0.205 0.596 0.059
Hg 0.819 0.591 0.913
O 0.072 0.879 0.175
O 0.875 0.583 0.432
O 0.727 0.198 0.605
O 0.787 0.008 0.410
O 0.400 0.123 0.523
O 0.434 0.982 0.212
O 0.274 0.611 0.459
O 0.057 0.384 0.678
O 0.864 0.065 0.933
O 0.643 0.650 0.212
O 0.766 0.364 0.049
O 0.473 0.605 0.982
O 0.497 0.485 0.690
O 0.255 0.136 0.955
K has 4 to 6 O at 2.59–3.10 Å; Na has 3 or 4 O at 2.21–2.60 Å; Tl has 3 O at 2.19–2.36 Å; Ag has 0 to 2 O at 2.07–2.37 Å; Hg has 1 to 3 O at 1.99–2.58 Å; Ag–Ag contacts of 2.67–2.72 Å; Tl–Ag contacts of 2.68–2.71 Å. Such a cell may have separated into a metal and a compound, so its energy needn't be one phase's.

The lowest states of the two searches for K3Na3Tl2Ag3Hg3O7, in the potential:
group  atoms  Å³/atom  meV/atom
P1        42    19.00       0.0
P1        42    18.73       0.7
P1        42    18.91       1.6
P1        42    19.21       2.0
P1        42    18.72       2.8
P1        42    18.77       3.0
P1        42    18.35      17.6
P1        42    18.19      18.1
P1        42    19.22      19.2
P1        42    19.07      19.2
P1        42    19.43      19.5
P1        42    18.20      20.0

The lowest of them:
P1; a 7.060, b 11.369, c 11.443, α 109.8, β 98.1, γ 106.8
K 0.053 0.011 0.812
K 0.653 0.877 0.282
K 0.417 0.813 0.511
K 0.556 0.011 0.806
K 0.357 0.602 0.020
K 0.084 0.844 0.229
Na 0.741 0.256 0.147
Na 0.402 0.449 0.442
Na 0.526 0.213 0.363
Na 0.241 0.255 0.143
Na 0.907 0.462 0.448
Na 0.025 0.213 0.363
Tl 0.932 0.805 0.504
Tl 0.846 0.995 0.065
Tl 0.349 0.990 0.065
Tl 0.301 0.638 0.713
Ag 0.696 0.733 0.901
Ag 0.808 0.541 0.962
Ag 0.789 0.633 0.674
Ag 0.925 0.450 0.745
Ag 0.502 0.441 0.734
Ag 0.094 0.735 0.900
Hg 0.296 0.138 0.575
Hg 0.664 0.528 0.225
Hg 0.942 0.321 0.925
Hg 0.822 0.155 0.586
Hg 0.177 0.544 0.262
Hg 0.448 0.304 0.902
O 0.162 0.076 0.206
O 0.510 0.656 0.595
O 0.912 0.160 0.991
O 0.778 0.995 0.623
O 0.592 0.395 0.301
O 0.733 0.655 0.141
O 0.857 0.309 0.536
O 0.664 0.075 0.209
O 0.065 0.685 0.599
O 0.415 0.157 0.993
O 0.247 0.983 0.621
O 0.077 0.383 0.297
O 0.308 0.713 0.247
O 0.347 0.292 0.524
K has 2 to 5 O at 2.49–2.99 Å; Na has 4 or 5 O at 2.23–2.60 Å; Tl has 2 or 3 O at 2.15–2.73 Å; Ag has 1 or 2 O at 2.17–3.27 Å (uncounted ones from 3.33); Hg has 1 or 2 O at 1.95–2.22 Å; Ag–Ag contacts of 2.69–2.71 Å; Tl–Ag contacts of 2.71–2.75 Å.

The lowest states of the two searches for K3Na3Tl3Ag2Hg3O7, in the potential:
group  atoms  Å³/atom  meV/atom
P1        42    17.90       0.0
P1        42    17.85       0.3
P1        42    17.85       1.1
P1        42    18.78       5.1
P1        42    18.43       5.9
P1        42    18.40       6.3
P1        42    19.02      22.1
P1        42    18.77      22.9
P1        42    19.12      23.7
P1        42    18.95      24.9
P1        42    19.07      26.8
P1        42    18.54      27.5

The lowest of them:
P1; a 6.728, b 8.656, c 13.230, α 77.4, β 89.0, γ 89.6
K 0.131 0.429 0.061
K 0.888 0.009 0.089
K 0.878 0.801 0.921
K 0.634 0.426 0.060
K 0.378 0.801 0.922
K 0.392 0.015 0.086
Na 0.138 0.560 0.802
Na 0.135 0.081 0.724
Na 0.879 0.259 0.272
Na 0.871 0.393 0.613
Na 0.638 0.557 0.800
Na 0.636 0.084 0.724
Tl 0.906 0.259 0.861
Tl 0.886 0.816 0.629
Tl 0.137 0.168 0.481
Tl 0.391 0.268 0.851
Tl 0.387 0.824 0.642
Tl 0.634 0.171 0.481
Ag 0.882 0.718 0.437
Ag 0.156 0.495 0.381
Ag 0.381 0.287 0.276
Ag 0.605 0.501 0.379
Hg 0.147 0.950 0.317
Hg 0.884 0.649 0.230
Hg 0.358 0.733 0.458
Hg 0.621 0.942 0.323
Hg 0.367 0.429 0.587
Hg 0.382 0.623 0.206
O 0.132 0.155 0.198
O 0.127 0.736 0.110
O 0.128 0.819 0.749
O 0.885 0.470 0.912
O 0.123 0.347 0.727
O 0.657 0.101 0.903
O 0.884 0.102 0.599
O 0.627 0.153 0.202
O 0.643 0.735 0.110
O 0.634 0.819 0.749
O 0.386 0.472 0.914
O 0.587 0.357 0.712
O 0.159 0.093 0.911
O 0.383 0.098 0.598
K has 4 to 7 O at 2.53–3.17 Å; Na has 2 to 5 O at 2.19–2.57 Å; Tl has 2 to 5 O at 2.09–2.46 Å; Ag has 0 or 2 O at 2.33–2.41 Å; Hg has 0 to 2 O at 2.11–2.44 Å. Such a cell may have separated into a metal and a compound, so its energy needn't be one phase's.
